# Inelastic neutron scattering: CaAlSClO, polymorph S9

The nominal charges in CaAlSClO are Ca +2, Al +3, S -2, Cl -1 and O -2.

Inelastic neutron scattering of polymorph S9: peaks of a powder's coherent one-phonon spectrum at 20 K, from the learned potential's phonons, averaged over Q from 2 to 10 1/Å
A peak is a bin, 1.29 meV wide, that stands over three combined standard errors above the dip between it and any higher one. The search starts after the first bin that lies wholly above 0.1 THz, and at most the ten highest are listed.
| Energy (meV) | THz | S (fm² per meV and atom) | Standard error of S over ten batches of directions |
| --- | --- | --- | --- |
| 3.2 | 0.78 | 0.1800 | ±0.0065 |
| 9.7 | 2.35 | 0.1715 | ±0.0022 |
| 16.2 | 3.91 | 0.1227 | ±0.0010 |
| 23.9 | 5.78 | 0.0879 | ±0.0010 |
| 26.5 | 6.41 | 0.0914 | ±0.0013 |
| 62.7 | 15.17 | 0.0038 | ±0.0001 |
| 71.8 | 17.35 | 0.0081 | ±0.0001 |
| 83.4 | 20.17 | 0.0219 | ±0.0004 |
| 92.5 | 22.36 | 0.0137 | ±0.0002 |

Limits and warnings
The bars cover the sampling alone. Incoherent scattering, absorption, scattering by several phonons and the modes' widths are left out, as is which Q and E an instrument can reach.
For Cl in S9 42% of the rms force isn't harmonic at 600 K, so that element's motion is rough from there.
No separate long-range electric term is added to the phonons, so the splitting of longitudinal from transverse optical modes is missing at Γ and rough near it.

Wall time and hardware
The phonons, the pair distributions and the neutron spectra together, in the learned potential, for S9 (60 atoms in the cell): 36 s on one H100 and 20 CPU cores, both shared with up to five other calculations.
